# A pull to the peak of the stress for S15: CsRbZn3AuH9

Its self-consistent runs, the preliminary ones and those for corrections included. Energies and band edges depend on the cutoff and k-points, and different programs and functionals share no zero. A gap that is reported also takes in k-points off these meshes
| Program | Functional | Cutoff (eV) | Cell | Å³/atom | k-points | Energy (eV) | Band edges on its mesh (eV) | Pressure (GPa) | Largest force (eV/Å) |
| --- | --- | --- | --- | --- | --- | --- | --- | --- | --- |
| Our DFT code | r2scan+rvv10 | 500 | Cs4Rb4Au4Zn12H36 | 16.217 | 7 | −128958.14160 | 4.5544 6.0646 | 0.000 | 0.0007 |
| Our DFT code | r2scan+rvv10 | 500 | Cs4Rb4Au4Zn12H36 | 16.209 | 26 | −128958.07618 | 4.7970 6.0531 | 0.001 | 0.0026 |
| Our DFT code | r2scan+rvv10 | 500 | Cs4Rb4Au4Zn12H36 | 16.280 | 13 | −128958.05271 | 4.8845 5.7561 | −0.087 | 0.0012 |
| Our DFT code | r2scan+rvv10 | 500 | Cs4Rb4Au4Zn12H36 | 16.280 | 21 | −128958.05620 | 4.9236 5.7543 | −0.086 | 0.0004 |
| Our DFT code | r2scan+rvv10 | 500 | Cs4Rb4Au4Zn12H36 | 16.443 | 13 | −128958.04786 | 4.8250 5.6927 | −0.222 | 0.0008 |
| Our DFT code | r2scan+rvv10 | 500 | Cs4Rb4Au4Zn12H36 | 16.443 | 21 | −128958.05132 | 4.8625 5.6865 | −0.221 | 0.0003 |
| Our DFT code | r2scan+rvv10 | 500 | Cs4Rb4Au4Zn12H36 | 16.443 | 13 | −128958.04274 | 4.8156 5.6851 | −0.253 | 0.0003 |
| Our DFT code | r2scan+rvv10 | 500 | Cs4Rb4Au4Zn12H36 | 16.443 | 21 | −128958.04637 | 4.8539 5.6816 | −0.252 | 0.0004 |
| Our DFT code | r2scan+rvv10 | 500 | Cs4Rb4Au4Zn12H36 | 16.279 | 13 | −128958.04744 | 4.8869 5.7528 | −0.102 | 0.0002 |
| Our DFT code | r2scan+rvv10 | 500 | Cs4Rb4Au4Zn12H36 | 16.279 | 21 | −128958.05090 | 4.9262 5.7527 | −0.101 | 0.0005 |
| Our DFT code | r2scan+rvv10 | 500 | Cs4Rb4Au4Zn12H36 | 16.279 | 13 | −128958.04444 | 4.8787 5.7751 | −0.093 | 0.0005 |
| Our DFT code | r2scan+rvv10 | 500 | Cs4Rb4Au4Zn12H36 | 16.279 | 21 | −128958.04768 | 4.9172 5.7689 | −0.092 | 0.0005 |
| Our DFT code | r2scan+rvv10 | 500 | Cs4Rb4Au4Zn12H36 | 16.279 | 13 | −128958.04960 | 4.8820 5.7484 | −0.066 | 0.0007 |
| Our DFT code | r2scan+rvv10 | 500 | Cs4Rb4Au4Zn12H36 | 16.279 | 21 | −128958.05308 | 4.9212 5.7450 | −0.065 | 0.0002 |
| Our DFT code | r2scan+rvv10 | 500 | Cs4Rb4Au4Zn12H36 | 16.300 | 21 | −128958.05732 | 4.9177 5.7414 | −0.089 | 0.0004 |
| Our DFT code | r2scan+rvv10 | 500 | Cs4Rb4Au4Zn12H36 | 16.564 | 21 | −128957.95434 | 4.6814 5.3802 | −0.269 | 0.0004 |
| Our DFT code | r2scan+rvv10 | 500 | Cs4Rb4Au4Zn12H36 | 16.568 | 21 | −128957.95612 | 4.6800 5.3733 | −0.264 | 0.0006 |
| Our DFT code | r2scan+rvv10 | 500 | Cs4Rb4Au4Zn12H36 | 16.899 | 21 | −128957.73587 | 4.3882 4.9831 | −0.413 | 0.0005 |
| Our DFT code | r2scan+rvv10 | 500 | Cs4Rb4Au4Zn12H36 | 16.859 | 21 | −128957.74105 | 4.4028 4.9976 | −0.353 | 0.0009 |
| Our DFT code | r2scan+rvv10 | 500 | Cs4Rb4Au4Zn12H36 | 16.849 | 21 | −128957.74139 | 4.4069 5.0021 | −0.339 | 0.0004 |
| Our DFT code | r2scan+rvv10 | 500 | Cs4Rb4Au4Zn12H36 | 17.091 | 21 | −128957.50424 | 4.0968 4.8284 | −0.403 | 0.0006 |
| Our DFT code | r2scan+rvv10 | 500 | Cs4Rb4Au4Zn12H36 | 17.043 | 21 | −128957.50789 | 4.1109 4.8555 | −0.345 | 0.0007 |
| Our DFT code | r2scan+rvv10 | 500 | Cs4Rb4Au4Zn12H36 | 17.034 | 21 | −128957.50822 | 4.1131 4.8612 | −0.332 | 0.0016 |
| Our DFT code | r2scan+rvv10 | 500 | Cs4Rb4Au4Zn12H36 | 17.168 | 21 | −128957.26019 | 3.8495 4.8625 | −0.492 | 0.0004 |
| Our DFT code | r2scan+rvv10 | 500 | Cs4Rb4Au4Zn12H36 | 17.176 | 13 | −128957.25889 | 3.8773 4.8590 | −0.499 | 0.0008 |
| Our DFT code | r2scan+rvv10 | 500 | Cs4Rb4Au4Zn12H36 | 17.176 | 21 | −128957.25966 | 3.8502 4.8543 | −0.499 | 0.0008 |
| Our DFT code | r2scan+rvv10 | 500 | Cs4Rb4Au4Zn12H36 | 17.275 | 13 | −128956.82343 | 3.7504 4.8099 | −0.801 | 0.0004 |
| Our DFT code | r2scan+rvv10 | 500 | Cs4Rb4Au4Zn12H36 | 17.355 | 13 | −128956.82106 | 3.7204 4.7804 | −0.856 | 0.0003 |
| Our DFT code | r2scan+rvv10 | 500 | Cs4Rb4Au4Zn12H36 | 17.502 | 13 | −128956.22586 | 3.6616 4.9321 | −0.929 | 0.0004 |
| Our DFT code | r2scan+rvv10 | 500 | Cs4Rb4Au4Zn12H36 | 17.523 | 13 | −128956.22641 | 3.6660 4.9349 | −0.937 | 0.0001 |
| Our DFT code | r2scan+rvv10 | 500 | Cs4Rb4Au4Zn12H36 | 17.663 | 13 | −128955.65693 | 3.8358 5.1007 | −0.991 | 0.0005 |
| Our DFT code | r2scan+rvv10 | 500 | Cs4Rb4Au4Zn12H36 | 17.661 | 13 | −128955.65769 | 3.8358 5.1017 | −0.993 | 0.0005 |
| Our DFT code | r2scan+rvv10 | 500 | Cs4Rb4Au4Zn12H36 | 17.770 | 13 | −128954.97071 | 3.7593 5.0029 | −1.292 | 0.0005 |
| Our DFT code | r2scan+rvv10 | 500 | Cs4Rb4Au4Zn12H36 | 17.764 | 13 | −128954.98386 | 3.7529 5.0070 | −1.298 | 0.0008 |
| Our DFT code | r2scan+rvv10 | 500 | Cs4Rb4Au4Zn12H36 | 17.709 | 13 | −128954.99505 | 3.7675 5.0224 | −1.282 | 0.0002 |
| Our DFT code | r2scan+rvv10 | 500 | Cs4Rb4Au4Zn12H36 | 17.673 | 13 | −128955.00075 | 3.7818 5.0354 | −1.274 | 0.0010 |
| Our DFT code | r2scan+rvv10 | 500 | Cs4Rb4Au4Zn12H36 | 17.608 | 13 | −128955.00949 | 3.8088 5.0589 | −1.263 | 0.0003 |
| Our DFT code | r2scan+rvv10 | 500 | Cs4Rb4Au4Zn12H36 | 17.503 | 13 | −128954.24635 | 3.7885 4.8991 | −1.388 | 0.0059 |
| Our DFT code | r2scan+rvv10 | 500 | Cs4Rb4Au4Zn12H36 | 17.778 | 13 | −128954.21121 | 3.6781 4.8325 | −1.302 | 0.0011 |
| Our DFT code | r2scan+rvv10 | 500 | Cs4Rb4Au4Zn12H36 | 17.777 | 13 | −128954.20868 | 3.6816 4.8326 | −1.301 | 0.0062 |
| Our DFT code | r2scan+rvv10 | 500 | Cs4Rb4Au4Zn12H36 | 17.756 | 13 | −128954.20746 | 3.6895 4.8398 | −1.292 | 0.0061 |
| Our DFT code | r2scan+rvv10 | 500 | Cs4Rb4Au4Zn12H36 | 17.882 | 13 | −128954.26515 | 3.4298 4.8829 | −0.326 | 0.0017 |
| Our DFT code | r2scan+rvv10 | 500 | Cs4Rb4Au4Zn12H36 | 17.515 | 13 | −128954.38685 | 3.5866 4.9272 | 0.030 | 0.0013 |
| Our DFT code | r2scan+rvv10 | 500 | Cs4Rb4Au4Zn12H36 | 17.395 | 13 | −128954.40866 | 3.6272 5.0163 | 0.047 | 0.0010 |
| Our DFT code | r2scan+rvv10 | 500 | Cs4Rb4Au4Zn12H36 | 17.526 | 13 | −128954.41887 | 3.5737 4.9641 | −0.018 | 0.0076 |
| Our DFT code | r2scan+rvv10 | 500 | Cs4Rb4Au4Zn12H36 | 17.615 | 13 | −128954.42340 | 3.5421 4.9413 | −0.074 | 0.0015 |
| Our DFT code | r2scan+rvv10 | 500 | Cs4Rb4Au4Zn12H36 | 17.691 | 13 | −128954.42462 | 3.5137 4.9178 | −0.117 | 0.0046 |
| Our DFT code | r2scan+rvv10 | 500 | Cs4Rb4Au4Zn12H36 | 17.722 | 13 | −128954.42477 | 3.5011 4.9050 | −0.130 | 0.0028 |
| Our DFT code | r2scan+rvv10 | 500 | Cs4Rb4Au4Zn12H36 | 17.736 | 13 | −128954.42466 | 3.4950 4.8961 | −0.134 | 0.0022 |
| Our DFT code | r2scan+rvv10 | 500 | Cs4Rb4Au4Zn12H36 | 17.685 | 13 | −128954.61794 | 3.7530 4.9490 | −1.395 | 0.0022 |
| Our DFT code | r2scan+rvv10 | 500 | Cs4Rb4Au4Zn12H36 | 17.540 | 13 | −128954.64574 | 3.8104 4.9936 | −1.359 | 0.0069 |
| Our DFT code | r2scan+rvv10 | 500 | Cs4Rb4Au4Zn12H36 | 17.634 | 13 | −128954.63192 | 3.7722 4.9610 | −1.381 | 0.0028 |
| Our DFT code | r2scan+rvv10 | 500 | Cs4Rb4Au4Zn12H36 | 17.619 | 13 | −128954.63591 | 3.7778 4.9664 | −1.380 | 0.0024 |
| Our DFT code | r2scan+rvv10 | 500 | Cs4Rb4Au4Zn12H36 | 17.822 | 13 | −128954.29359 | 3.5327 4.9058 | −0.375 | 0.0022 |
| Our DFT code | r2scan+rvv10 | 500 | Cs4Rb4Au4Zn12H36 | 17.730 | 13 | −128954.35408 | 3.5651 4.9379 | −0.304 | 0.0012 |
| Our DFT code | r2scan+rvv10 | 500 | Cs4Rb4Au4Zn12H36 | 17.289 | 13 | −128954.37619 | 3.7553 5.0874 | 0.004 | 0.0011 |
| Our DFT code | r2scan+rvv10 | 500 | Cs4Rb4Au4Zn12H36 | 17.515 | 13 | −128954.38481 | 3.6557 5.0145 | −0.176 | 0.0018 |
| Our DFT code | r2scan+rvv10 | 500 | Cs4Rb4Au4Zn12H36 | 17.480 | 13 | −128954.38552 | 3.6698 5.0276 | −0.153 | 0.0042 |
| Our DFT code | r2scan+rvv10 | 500 | Cs4Rb4Au4Zn12H36 | 17.615 | 13 | −128954.82570 | 3.7931 5.0211 | −1.331 | 0.0031 |
| Our DFT code | r2scan+rvv10 | 500 | Cs4Rb4Au4Zn12H36 | 17.688 | 13 | −128954.42200 | 3.7371 4.8856 | −1.431 | 0.0035 |
| Our DFT code | r2scan+rvv10 | 500 | Cs4Rb4Au4Zn12H36 | 17.673 | 13 | −128954.42989 | 3.7421 4.8903 | −1.433 | 0.0028 |
